# Carrier masses: YbVPSe2NO13, polymorph S15

The nominal charges in YbVPSe2NO13 are Yb +3, V +5, P +5, Se +4, N +5 and O -2.

Conditions
Spin–orbit coupling is left out, though it's strong in the open f shell of Yb. So the moments are of spin alone, and wherever f states carry the current these values may be off by far more than their error bars.
The open shells' filling is the one in which this run settled, from one start. If another filling lies lower, the gap could differ, and the masses by far more than their error bars.

Band edges (VASP, r²SCAN+U without spin–orbit coupling; interpolated by BoltzTraP2)
| State | Share that it stands for at 300 K | k-points | Valence top (eV) | Conduction bottom (eV) | Gap (eV) | Fit's miss at held-out points (meV) |
| --- | --- | --- | --- | --- | --- | --- |
| S15 | 1.00 | 382 | 2.348 | 4.496 | 2.148 | 0.1 |
The last run stopped on the change in energy, with the density's residual still at 0.090.

Spins
U − J is 5.1 eV on Yb f, as fixed by matching HSE06's moment in this compound. The moments were started parallel, which needn't be the lowest order, and the cell ended with 1.0 μB. That state is kept at every temperature. That parts the two spins' edges by 3 meV for holes and 0 meV for electrons. Once heat disorders the moments both spins would count alike, which can double a band's effective density of states and add up to (k/e) ln 2 to the size of its Seebeck coefficient.

Effective masses at 300 K and a net doping of 10¹⁷ per cm³, in mₑ (BoltzTraP2; the conductivity mass is the harmonic mean of three perpendicular axes; k and [u v w], a lattice direction within 8°, refer to the cell that was run, which may be oblique and unlike the conventional one, and directions in round brackets are Cartesian in its frame; ± is the largest change with a tenth of the k-points left out)
| State | Carriers | Edge at k | Valleys there, with spin | Band's width (eV) | Conductivity mass | Lightest | Heaviest | Density-of-states mass |
| --- | --- | --- | --- | --- | --- | --- | --- | --- |
| S15 | holes | (0, 0.5, 0.5) | 2 | 0.21 | 5.67 ± 0.04 | 2.5 along (0.98, 0.06, 0.17) | 22 along (−0.17, 0.58, 0.80) | 8.1 |
| S15 | electrons | (0, 0.5, 0) | 2 | 0.45 | 3.24 ± 0.01 | 1.1 along [1 0 0] | over 30 along (0.00, 0.98, −0.21) | 10 |

The undoped crystal, with the gap for atoms at rest as these bands have it
| State | T (K) | Gap (eV) | N_c (per cm³) | N_v (per cm³) | Carriers of each kind (per cm³) |
| --- | --- | --- | --- | --- | --- |
| S15 | 300 | 2.15 | 8.3×10²⁰ | 5.8×10²⁰ | 630 |
| S15 | 600 | 2.15 | 1.4×10²¹ | 1.7×10²¹ | 1.4×10¹² |
| S15 | 900 | 2.15 | 1.8×10²¹ | 2.8×10²¹ | 2.2×10¹⁵ |

No mobility from the Boltzmann equation
For holes and electrons: Moments that heat has disordered would scatter the carriers and change their bands, which this calculation leaves out.

Wall time and hardware
VASP, r²SCAN+U, the density and the bands at 382 k-points, with their fit; 19 atoms; 2816 s on 16 CPUs (AMD EPYC)
BoltzTraP2, four fits of the bands with their transport sums; 19 atoms; 43 s on 4 CPUs (Intel Xeon @ 2.80GHz)
BoltzTraP2, one fit with the sums for the Hall factor; 19 atoms; 26 s on 16 CPUs (AMD EPYC)
